# Tests for magnetic moments: Ce2Zn3Te4F6

The nominal charges in Ce2Zn3Te4F6 are Ce +4, Zn +2, Te -2 and F -1.

Our DFT code, spin-polarised r²SCAN+U with U in eV of Ce 3.58, polymorph S4, seeded moments: free atoms (some lines and columns)
Crystal: 60 atoms, lattice volume = 1298.944 Å³
Starting moments: Σ|m| = 7.2 μB on 8 of 60 sites
SCF iter   1: F=-190216.314160 eV  dr2=3.61e4  M=0.076 μB ∫|m|=0.441 μB
SCF iter   2: F=-151370.966039 eV  dr2=7.55e4  M=0.245 μB ∫|m|=0.870 μB
SCF iter  15: F=-223665.406194 eV  dr2=4.11e2  M=9.000 μB ∫|m|=10.396 μB
SCF iter  28: F=-224052.229420 eV  dr2=8.24e-8  M=6.000 μB ∫|m|=8.676 μB
SCF converged after 28 iterations
Magnetization: 6.0000 μB (335.0000 up, 329.0000 down)
Absolute magnetization: 8.5278 μB (∫|ρ↑−ρ↓|, with the PAW one-centre terms)
E sigma→0 (E₀):  -224052.229420 eV

Our DFT code, spin-polarised r²SCAN+U with U in eV of Ce 3.58, polymorph S4, seeded moments: last state (some lines and columns)
Crystal: 60 atoms, lattice volume = 1298.944 Å³
Starting moments: Σ|m| = 8 μB on 8 of 60 sites
SCF iter   1: dr2=3.62e4  M=0.084 μB ∫|m|=0.376 μB
SCF iter   2: dr2=7.54e4  M=0.358 μB ∫|m|=1.076 μB
SCF iter  11: F=-224051.695479 eV  dr2=1.44e0  M=8.000 μB ∫|m|=8.696 μB
SCF iter  21: F=-224052.271540 eV  dr2=1.30e-5  M=8.000 μB ∫|m|=8.688 μB
SCF converged after 21 iterations
Magnetization: 8.0000 μB (336.0000 up, 328.0000 down)
Absolute magnetization: 8.5390 μB (∫|ρ↑−ρ↓|, with the PAW one-centre terms)
E sigma→0 (E₀):  -224052.271540 eV

Our DFT code, spin-polarised r²SCAN+U with U in eV of Ce 3.58, polymorph S2, seeded moments: free atoms (some lines and columns)
Crystal: 60 atoms, lattice volume = 1301.401 Å³
Starting moments: Σ|m| = 7.2 μB on 8 of 60 sites
SCF iter   1: F=-189982.094893 eV  dr2=3.64e4  M=0.038 μB ∫|m|=0.431 μB
SCF iter   2: F=-151147.120733 eV  dr2=7.58e4  M=0.253 μB ∫|m|=0.984 μB
SCF iter  17: F=-219061.817712 eV  dr2=5.01e3  M=11.160 μB ∫|m|=11.693 μB
SCF iter  32: F=-224052.012729 eV  dr2=2.42e-7  M=2.000 μB ∫|m|=8.661 μB
SCF converged after 32 iterations
Magnetization: 2.0000 μB (333.0000 up, 331.0000 down)
Absolute magnetization: 8.5134 μB (∫|ρ↑−ρ↓|, with the PAW one-centre terms)
E sigma→0 (E₀):  -224052.012729 eV

Our DFT code, spin-polarised r²SCAN+U with U in eV of Ce 3.58, polymorph S2, seeded moments: last state (some lines and columns)
Crystal: 60 atoms, lattice volume = 1301.401 Å³
Starting moments: Σ|m| = 7.99 μB on 8 of 60 sites
SCF iter   1: dr2=3.65e4  M=0.051 μB ∫|m|=0.367 μB
SCF iter   2: dr2=7.57e4  M=0.421 μB ∫|m|=1.084 μB
SCF iter  12: F=-224051.469908 eV  dr2=7.49e-1  M=8.000 μB ∫|m|=8.684 μB
SCF iter  22: F=-224051.965518 eV  dr2=2.35e-5  M=8.000 μB ∫|m|=8.688 μB
SCF converged after 22 iterations
Magnetization: 8.0000 μB (336.0000 up, 328.0000 down)
Absolute magnetization: 8.5385 μB (∫|ρ↑−ρ↓|, with the PAW one-centre terms)
E sigma→0 (E₀):  -224051.965518 eV

Our DFT code, spin-polarised r²SCAN+U with U in eV of Ce 3.58, polymorph S3, seeded moments: free atoms (some lines and columns)
Crystal: 60 atoms, lattice volume = 1298.613 Å³
Starting moments: Σ|m| = 7.2 μB on 8 of 60 sites
SCF iter   1: F=-190160.349395 eV  dr2=3.62e4  M=0.043 μB ∫|m|=0.438 μB
SCF iter   2: F=-150565.510987 eV  dr2=7.64e4  M=0.280 μB ∫|m|=0.728 μB
SCF iter  14: F=-223685.576885 eV  dr2=3.76e2  M=9.000 μB ∫|m|=9.321 μB
SCF iter  26: F=-224052.297827 eV  dr2=3.16e-7  M=4.000 μB ∫|m|=8.666 μB
SCF converged after 26 iterations
Magnetization: 4.0000 μB (334.0000 up, 330.0000 down)
Absolute magnetization: 8.5182 μB (∫|ρ↑−ρ↓|, with the PAW one-centre terms)
E sigma→0 (E₀):  -224052.297827 eV

Our DFT code, spin-polarised r²SCAN+U with U in eV of Ce 3.58, polymorph S3, a start without moments: nominal charges (some lines and columns)
Crystal: 60 atoms, lattice volume = 1298.613 Å³
SCF iter   1: dr2=3.62e4  M=0.000 μB ∫|m|=0.000 μB
SCF iter   2: dr2=3.53e5  M=0.000 μB ∫|m|=0.000 μB
SCF iter  31: F=-197343.544027 eV  dr2=2.91e4  M=-0.154 μB ∫|m|=2.760 μB
SCF iter   4: F=-224052.299588 eV  dr2=1.93e-6  M=-2.000 μB ∫|m|=8.662 μB
SCF converged after 57 iterations
Magnetization: -2.0000 μB (331.0000 up, 333.0000 down)
Absolute magnetization: 8.5145 μB (∫|ρ↑−ρ↓|, with the PAW one-centre terms)
E sigma→0 (E₀):  -224052.299587 eV
SCF converged after 61 iterations (57 of them on 399 bands)
E sigma→0 (E₀):  -224052.299588 eV

Our DFT code, spin-polarised r²SCAN+U with U in eV of Ce 3.58, polymorph S3, seeded moments: last state (some lines and columns)
Crystal: 60 atoms, lattice volume = 1298.613 Å³
Starting moments: Σ|m| = 8 μB on 8 of 60 sites
SCF iter   1: dr2=3.63e4  M=0.058 μB ∫|m|=0.368 μB
SCF iter   2: dr2=7.58e4  M=0.963 μB ∫|m|=1.203 μB
SCF iter  11: F=-224051.698923 eV  dr2=1.37e0  M=8.000 μB ∫|m|=8.705 μB
SCF iter  21: F=-224052.299201 eV  dr2=7.88e-6  M=8.000 μB ∫|m|=8.689 μB
SCF converged after 21 iterations
Magnetization: 8.0000 μB (336.0000 up, 328.0000 down)
Absolute magnetization: 8.5400 μB (∫|ρ↑−ρ↓|, with the PAW one-centre terms)
E sigma→0 (E₀):  -224052.299201 eV

Our DFT code, spin-polarised r²SCAN+U with U in eV of Ce 3.59, polymorph S5, seeded moments: free atoms (some lines and columns)
Crystal: 60 atoms, lattice volume = 1306.716 Å³
Starting moments: Σ|m| = 7.2 μB on 8 of 60 sites
SCF iter   1: F=-190872.096693 eV  dr2=3.55e4  M=0.161 μB ∫|m|=0.489 μB
SCF iter   2: F=-223208.189081 eV  dr2=1.19e3  M=0.417 μB ∫|m|=0.636 μB
SCF iter  12: F=-224002.417983 eV  dr2=7.04e1  M=8.000 μB ∫|m|=8.765 μB
SCF iter  23: F=-224052.198016 eV  dr2=2.33e-7  M=8.000 μB ∫|m|=8.687 μB
SCF converged after 23 iterations
Magnetization: 8.0000 μB (336.0000 up, 328.0000 down)
Absolute magnetization: 8.5377 μB (∫|ρ↑−ρ↓|, with the PAW one-centre terms)
E sigma→0 (E₀):  -224052.198016 eV

Our DFT code, spin-polarised r²SCAN+U with U in eV of Ce 3.59, polymorph S5, seeded moments: last state (some lines and columns)
Crystal: 60 atoms, lattice volume = 1306.716 Å³
Starting moments: Σ|m| = 8 μB on 8 of 60 sites
SCF iter   1: dr2=3.55e4  M=0.118 μB ∫|m|=0.398 μB
SCF iter   2: dr2=1.60e3  M=0.828 μB ∫|m|=1.036 μB
SCF iter  17: F=-224047.698386 eV  dr2=8.09e0  M=8.000 μB ∫|m|=8.846 μB
SCF iter  32: F=-224052.204994 eV  dr2=4.62e-6  M=8.000 μB ∫|m|=8.688 μB
SCF converged after 32 iterations
Magnetization: 8.0000 μB (336.0000 up, 328.0000 down)
Absolute magnetization: 8.5383 μB (∫|ρ↑−ρ↓|, with the PAW one-centre terms)
E sigma→0 (E₀):  -224052.204994 eV

Our DFT code, spin-polarised r²SCAN+U with U in eV of Ce 3.59, polymorph S6, seeded moments: free atoms (some lines and columns)
Crystal: 60 atoms, lattice volume = 1308.824 Å³
Starting moments: Σ|m| = 7.2 μB on 8 of 60 sites
SCF iter   1: F=-190547.310881 eV  dr2=3.58e4  M=0.060 μB ∫|m|=0.436 μB
SCF iter   2: F=-152320.019929 eV  dr2=7.46e4  M=0.555 μB ∫|m|=0.882 μB
SCF iter  17: F=-212761.805361 eV  dr2=1.14e4  M=18.161 μB ∫|m|=19.199 μB
SCF iter  32: F=-224052.098867 eV  dr2=3.43e-7  M=-2.000 μB ∫|m|=8.659 μB
SCF converged after 32 iterations
Magnetization: -2.0000 μB (331.0000 up, 333.0000 down)
Absolute magnetization: 8.5111 μB (∫|ρ↑−ρ↓|, with the PAW one-centre terms)
E sigma→0 (E₀):  -224052.098867 eV

Our DFT code, spin-polarised r²SCAN+U with U in eV of Ce 3.59, polymorph S6, a start without moments: nominal charges (some lines and columns)
Crystal: 60 atoms, lattice volume = 1308.824 Å³
SCF iter   1: dr2=3.58e4  M=0.000 μB ∫|m|=0.000 μB
SCF iter   2: dr2=3.58e5  M=0.000 μB ∫|m|=0.000 μB
SCF iter  18: F=-223462.433231 eV  dr2=6.03e2  M=-3.962 μB ∫|m|=8.592 μB
SCF iter   4: F=-224052.086608 eV  dr2=3.68e-6  M=-2.000 μB ∫|m|=8.650 μB
SCF converged after 30 iterations
Magnetization: -2.0000 μB (331.0000 up, 333.0000 down)
Absolute magnetization: 8.5027 μB (∫|ρ↑−ρ↓|, with the PAW one-centre terms)
E sigma→0 (E₀):  -224052.086610 eV
SCF converged after 34 iterations (30 of them on 399 bands)
E sigma→0 (E₀):  -224052.086608 eV

Our DFT code, spin-polarised r²SCAN+U with U in eV of Ce 3.59, polymorph S6, seeded moments: last state (some lines and columns)
Crystal: 60 atoms, lattice volume = 1308.824 Å³
Starting moments: Σ|m| = 8 μB on 8 of 60 sites
SCF iter   1: dr2=3.59e4  M=0.029 μB ∫|m|=0.365 μB
SCF iter   2: dr2=7.44e4  M=0.702 μB ∫|m|=1.112 μB
SCF iter  11: F=-224050.878687 eV  dr2=2.66e0  M=8.000 μB ∫|m|=8.735 μB
SCF iter  21: F=-224052.092699 eV  dr2=4.62e-5  M=8.000 μB ∫|m|=8.688 μB
SCF converged after 21 iterations
Magnetization: 8.0000 μB (336.0000 up, 328.0000 down)
Absolute magnetization: 8.5385 μB (∫|ρ↑−ρ↓|, with the PAW one-centre terms)
E sigma→0 (E₀):  -224052.092699 eV

Our DFT code, spin-polarised r²SCAN+U with U in eV of Ce 3.59, polymorph S7, seeded moments: free atoms (some lines and columns)
Crystal: 60 atoms, lattice volume = 1297.483 Å³
Starting moments: Σ|m| = 7.18 μB on 8 of 60 sites
SCF iter   1: F=-190541.648834 eV  dr2=3.58e4  M=0.186 μB ∫|m|=0.487 μB
SCF iter   2: F=-223392.608624 eV  dr2=1.00e3  M=0.009 μB ∫|m|=0.348 μB
SCF iter  13: F=-224051.874368 eV  dr2=1.72e-2  M=8.000 μB ∫|m|=8.649 μB
SCF iter  24: F=-224052.233514 eV  dr2=3.78e-7  M=8.000 μB ∫|m|=8.691 μB
SCF converged after 24 iterations
Magnetization: 8.0000 μB (336.0000 up, 328.0000 down)
Absolute magnetization: 8.5413 μB (∫|ρ↑−ρ↓|, with the PAW one-centre terms)
E sigma→0 (E₀):  -224052.233514 eV

Our DFT code, spin-polarised r²SCAN+U with U in eV of Ce 3.59, polymorph S7, seeded moments: last state (some lines and columns)
Crystal: 60 atoms, lattice volume = 1297.483 Å³
Starting moments: Σ|m| = 8 μB on 8 of 60 sites
SCF iter   1: dr2=3.59e4  M=0.115 μB ∫|m|=0.400 μB
SCF iter   2: dr2=9.91e2  M=0.009 μB ∫|m|=0.360 μB
SCF iter  10: F=-224051.942075 eV  dr2=9.33e-1  M=8.000 μB ∫|m|=8.680 μB
SCF iter  18: F=-224052.233643 eV  dr2=1.06e-5  M=8.000 μB ∫|m|=8.691 μB
SCF converged after 18 iterations
Magnetization: 8.0000 μB (336.0000 up, 328.0000 down)
Absolute magnetization: 8.5413 μB (∫|ρ↑−ρ↓|, with the PAW one-centre terms)
E sigma→0 (E₀):  -224052.233643 eV

Our DFT code, spin-polarised r²SCAN+U with U in eV of Ce 3.57, polymorph S8, seeded moments: free atoms (some lines and columns)
Crystal: 60 atoms, lattice volume = 1296.466 Å³
Starting moments: Σ|m| = 7.18 μB on 8 of 60 sites
SCF iter   1: F=-190910.460402 eV  dr2=3.54e4  M=0.163 μB ∫|m|=0.754 μB
SCF iter   2: F=-153476.038199 eV  dr2=7.33e4  M=0.429 μB ∫|m|=1.175 μB
SCF iter  15: F=-222252.759470 eV  dr2=1.84e3  M=15.955 μB ∫|m|=16.330 μB
SCF iter  28: F=-224052.042776 eV  dr2=1.46e-7  M=6.000 μB ∫|m|=8.676 μB
SCF converged after 28 iterations
Magnetization: 6.0000 μB (335.0000 up, 329.0000 down)
Absolute magnetization: 8.5284 μB (∫|ρ↑−ρ↓|, with the PAW one-centre terms)
E sigma→0 (E₀):  -224052.042776 eV

Our DFT code, spin-polarised r²SCAN+U with U in eV of Ce 3.57, polymorph S8, a start without moments: nominal charges (some lines and columns)
Crystal: 60 atoms, lattice volume = 1296.466 Å³
SCF iter   1: dr2=3.53e4  M=0.000 μB ∫|m|=0.000 μB
SCF iter   2: dr2=3.53e5  M=0.000 μB ∫|m|=0.000 μB
SCF iter  12: F=-224051.860028 eV  dr2=7.61e-3  M=0.000 μB ∫|m|=8.630 μB
SCF iter   4: F=-224052.038114 eV  dr2=2.03e-6  M=0.000 μB ∫|m|=8.646 μB
SCF converged after 18 iterations
Magnetization: 0.0000 μB (332.0000 up, 332.0000 down)
Absolute magnetization: 8.5000 μB (∫|ρ↑−ρ↓|, with the PAW one-centre terms)
E sigma→0 (E₀):  -224052.038114 eV
SCF converged after 22 iterations (18 of them on 399 bands)
Absolute magnetization: 8.4999 μB (∫|ρ↑−ρ↓|, with the PAW one-centre terms)

Our DFT code, spin-polarised r²SCAN+U with U in eV of Ce 3.57, polymorph S8, seeded moments: last state (some lines and columns)
Crystal: 60 atoms, lattice volume = 1296.466 Å³
Starting moments: Σ|m| = 8 μB on 8 of 60 sites
SCF iter   1: dr2=3.55e4  M=0.041 μB ∫|m|=0.397 μB
SCF iter   2: dr2=7.32e4  M=0.483 μB ∫|m|=1.006 μB
SCF iter  11: F=-224051.288260 eV  dr2=1.81e0  M=8.000 μB ∫|m|=8.705 μB
SCF iter  21: F=-224052.034418 eV  dr2=1.43e-5  M=8.000 μB ∫|m|=8.691 μB
SCF converged after 21 iterations
Magnetization: 8.0000 μB (336.0000 up, 328.0000 down)
Absolute magnetization: 8.5422 μB (∫|ρ↑−ρ↓|, with the PAW one-centre terms)
E sigma→0 (E₀):  -224052.034418 eV

Our DFT code, spin-polarised r²SCAN+U with U in eV of Ce 3.59, polymorph S9, seeded moments: free atoms (some lines and columns)
Crystal: 60 atoms, lattice volume = 1318.406 Å³
Starting moments: Σ|m| = 7.19 μB on 8 of 60 sites
SCF iter   1: F=-190601.381068 eV  dr2=3.58e4  M=0.075 μB ∫|m|=0.420 μB
SCF iter   2: F=-223383.305912 eV  dr2=1.01e3  M=0.020 μB ∫|m|=0.344 μB
SCF iter  16: F=-222071.610810 eV  dr2=2.02e3  M=14.263 μB ∫|m|=40.434 μB
SCF iter  31: F=-224051.977914 eV  dr2=1.07e-7  M=4.000 μB ∫|m|=8.660 μB
SCF converged after 31 iterations
Magnetization: 4.0000 μB (334.0000 up, 330.0000 down)
Absolute magnetization: 8.5124 μB (∫|ρ↑−ρ↓|, with the PAW one-centre terms)
E sigma→0 (E₀):  -224051.977914 eV

Our DFT code, spin-polarised r²SCAN+U with U in eV of Ce 3.59, polymorph S9, a start without moments: nominal charges (some lines and columns)
Crystal: 60 atoms, lattice volume = 1318.406 Å³
SCF iter   1: dr2=3.57e4  M=0.000 μB ∫|m|=0.000 μB
SCF iter   2: dr2=3.56e5  M=0.000 μB ∫|m|=0.000 μB
SCF iter  37: F=-214569.757912 eV  dr2=1.08e4  M=-1.274 μB ∫|m|=4.770 μB
SCF iter   4: F=-224051.939540 eV  dr2=3.26e-6  M=0.000 μB ∫|m|=8.648 μB
SCF converged after 68 iterations
Magnetization: 0.0000 μB (332.0000 up, 332.0000 down)
Absolute magnetization: 8.5006 μB (∫|ρ↑−ρ↓|, with the PAW one-centre terms)
E sigma→0 (E₀):  -224051.939539 eV
SCF converged after 72 iterations (68 of them on 399 bands)
E sigma→0 (E₀):  -224051.939540 eV

Our DFT code, spin-polarised r²SCAN+U with U in eV of Ce 3.59, polymorph S9, seeded moments: last state (some lines and columns)
Crystal: 60 atoms, lattice volume = 1318.406 Å³
Starting moments: Σ|m| = 8 μB on 8 of 60 sites
SCF iter   1: dr2=3.58e4  M=0.109 μB ∫|m|=0.382 μB
SCF iter   2: dr2=1.00e3  M=0.004 μB ∫|m|=0.373 μB
SCF iter  10: F=-224051.670780 eV  dr2=8.82e-1  M=8.000 μB ∫|m|=8.702 μB
SCF iter  18: F=-224051.946867 eV  dr2=1.41e-5  M=8.000 μB ∫|m|=8.686 μB
SCF converged after 18 iterations
Magnetization: 8.0000 μB (336.0000 up, 328.0000 down)
Absolute magnetization: 8.5364 μB (∫|ρ↑−ρ↓|, with the PAW one-centre terms)
E sigma→0 (E₀):  -224051.946867 eV
